# Optical properties: Na3Li3In3Ga3Cu4C4, polymorph F1-15

The nominal charges in Na3Li3In3Ga3Cu4C4 are Na +1, Li +1, In +1, Ga +1, Cu +1 and C -4.

Optical properties of Na3Li3In3Ga3Cu4C4 in polymorph F1-15
Structure: F1-15 (P1), 60 atoms
Method: independent electrons in r²SCAN+rVV10, with an assumed damping of 0.1 eV
Left out: excitons, local fields (not in the ±; a field response has them), transitions that need a phonon, spin–orbit coupling in the spectrum, bands over 22 eV up, off-diagonal parts between bands


VASP, squared plasma energy along x, y, z (eV²; no gap; filling smeared by 0.2 eV; no spin)
2×2×2: 0.000, 0.000, 0.000
3×2×2: 2.985, 3.387, 0.002
4×2×2: 10.876, 4.651, 0.001
mean without 2×2×2, where symmetry cancels every velocity: 6.930, 4.019, 0.001
used in its place: principal plasma energies from a separate interpolation of the bands in BoltzTraP2 (their errors aren't in the ± below), along their own axes: 0.060 eV along (0.00, 0.00, 1.00), 2.134 eV along (0.60, 0.80, 0.00) and 2.518 eV along (0.80, -0.60, 0.00)
no free electrons' plasma edge (ε₁ is already positive at 0.1 eV) along: z

Colour of reflected daylight (CIELAB)
L* 79, a* 0, b* 2

Values (of the mean spectrum of three close k-meshes; ± is their scatter, and at least the last digit; the count along a₂ and a₃ wasn't varied)
Plasma energy of the free electrons, as a root mean square (eV): 1.91
Least principal plasma energy (eV): 0.06
Greatest principal plasma energy (eV): 2.52
Plasma edge along x, where ε₁ first rises through zero (eV): 0.12
Plasma edge along y, where ε₁ first rises through zero (eV): 0.22 ± 3.01
Reflectance at 193 nm (%): 34.6 ± 1.3
Reflectance at 450 nm (%): 53.0 ± 1.9
Reflectance at 589 nm (%): 55.4 ± 3.5
Reflectance at 1550 nm (%): 63.1 ± 4.5



Wall time and hardware
Rough PBE steps, only to start the orbitals (for the spectrum), in VASP at 600 eV, 60 atoms of F1-15 (P1), 28 k-points, 308 bands: 3425 s on 16 CPU cores (AMD EPYC)
r²SCAN+rVV10, self-consistent (for the spectrum), in VASP at 600 eV, 60 atoms of F1-15 (P1), 28 k-points, 308 bands: 4668 s on 16 CPU cores (AMD EPYC)
r²SCAN+rVV10, dielectric function at the held density (for the spectrum; 2 runs of its k-mesh series together), in VASP at 600 eV, 60 atoms of F1-15 (P1), 8 k-points, 544 bands: 3149 s on 16 CPU cores (AMD EPYC)
r²SCAN+rVV10, dielectric function at the held density (for the spectrum), in VASP at 600 eV, 60 atoms of F1-15 (P1), 12 k-points, 544 bands: 2380 s on 16 CPU cores (AMD EPYC)

Further known sources of error: the limited number of empty bands.
